# Searches of neighbouring compositions: NaCr3Cl8O

DFT here is VASP in r²SCAN+rVV10. “The potential” is a learned interatomic potential.

NaCr2Cl7, as DFT relaxed it:
P-1; a 5.979, b 6.139, c 12.570, α 94.0, β 96.8, γ 98.4
Na 2i 0.231 0.270 0.471
Cr 2i 0.603 0.221 0.267
Cr 2i 0.949 0.892 0.868
Cl 2i 0.713 0.913 0.174
Cl 2i 0.253 0.998 0.287
Cl 2i 0.947 0.414 0.227
Cl 2i 0.769 0.135 0.434
Cl 2i 0.121 0.794 0.031
Cl 2i 0.495 0.469 0.647
Cl 2i 0.598 0.690 0.894
Na has 5 Cl at 2.67–2.83 Å; Cr has 6 Cl at 2.31–2.38 Å.

The relaxation of NaCr2Cl7 on the coarser k-mesh, printed by the script:
step   energy/eV  volume/Å³  force/(eV/Å)  pressure/GPa  cycles
   1  -186.24873    450.969        0.0919         0.514      20
   2   -186.2396    460.035         0.094         0.168      11
   3  -186.25683    451.522         0.016         0.065      15

VASP's OSZICAR for NaCr2Cl7, on the final 4×4×2 k-mesh:
       N       E                     dE             d eps       ncg     rms          rms(c)
DAV:   1     0.316040967137E+04    0.31604E+04   -0.76243E+04 10024   0.176E+03
DAV:   2     0.474553407775E+03   -0.26859E+04   -0.25542E+04 13952   0.930E+02
DAV:   3    -0.147040885301E+03   -0.62159E+03   -0.58767E+03 16744   0.504E+02
DAV:   4    -0.239796877515E+03   -0.92756E+02   -0.88964E+02 16912   0.245E+02
DAV:   5    -0.249349408256E+03   -0.95525E+01   -0.90985E+01 17432   0.643E+01
DAV:   6    -0.250761223699E+03   -0.14118E+01   -0.13457E+01 17304   0.218E+01    0.350E+01
DAV:   7    -0.185700338482E+03    0.65061E+02   -0.62608E+01 15376   0.899E+01    0.177E+01
DAV:   8    -0.185645391012E+03    0.54947E-01   -0.20650E+01 16680   0.439E+01    0.151E+01
DAV:   9    -0.186076135729E+03   -0.43074E+00   -0.15760E+00 16048   0.174E+01    0.115E+01
DAV:  10    -0.186073685450E+03    0.24503E-02   -0.23058E+00 16664   0.142E+01    0.360E+00
DAV:  11    -0.186274691724E+03   -0.20101E+00   -0.38406E-01 15944   0.700E+00    0.252E+00
DAV:  12    -0.186258913345E+03    0.15778E-01   -0.75013E-02 16248   0.557E+00    0.130E+00
DAV:  13    -0.186259766021E+03   -0.85268E-03   -0.17749E-02 16736   0.118E+00    0.496E-01
DAV:  14    -0.186256761926E+03    0.30041E-02   -0.90271E-03 16808   0.103E+00    0.243E-01
DAV:  15    -0.186257097541E+03   -0.33562E-03   -0.24219E-03 17096   0.321E-01    0.133E-01
DAV:  16    -0.186257113881E+03   -0.16340E-04   -0.19176E-04 14864   0.218E-01    0.772E-02
DAV:  17    -0.186257152191E+03   -0.38310E-04   -0.18245E-04 14048   0.106E-01    0.504E-02
DAV:  18    -0.186257165018E+03   -0.12826E-04   -0.94530E-06  7624   0.747E-02    0.253E-02
DAV:  19    -0.186257177159E+03   -0.12141E-04   -0.30338E-05  8936   0.448E-02    0.114E-02
DAV:  20    -0.186257174676E+03    0.24828E-05   -0.47854E-06  6416   0.422E-02
   1 F= -.18625717E+03 E0= -.18625717E+03  d E =-.624713E-26  mag=    12.0000

NaCrCl4, as DFT relaxed it:
Pbcn; a 6.037, b 14.948, c 6.058, α 90.0, β 90.0, γ 90.0
Na 4c 0.500 0.182 0.250
Cr 4c 0.500 0.437 0.250
Cl 8d 0.771 0.171 0.609
Cl 8d 0.281 0.550 0.428
Na has 6 Cl at 2.72–2.82 Å; Cr has 6 Cl at 2.30–2.40 Å.

The relaxation of NaCrCl4 on the coarser k-mesh, printed by the script:
step   energy/eV  volume/Å³  force/(eV/Å)  pressure/GPa  cycles
   1   -212.7256    548.918        0.1071         0.342      20
   2   -212.7033    559.959        0.1052        -0.135      12
   3  -212.73822    546.751        0.0074         0.076      13

VASP's OSZICAR for NaCrCl4, on the final 4×4×2 k-mesh:
       N       E                     dE             d eps       ncg     rms          rms(c)
DAV:   1     0.373437045022E+04    0.37344E+04   -0.87822E+04 10120   0.179E+03
DAV:   2     0.595461955839E+03   -0.31389E+04   -0.29896E+04 14168   0.917E+02
DAV:   3    -0.151325613084E+03   -0.74679E+03   -0.70736E+03 17112   0.503E+02
DAV:   4    -0.269344753487E+03   -0.11802E+03   -0.11406E+03 17160   0.253E+02
DAV:   5    -0.281155211059E+03   -0.11810E+02   -0.11242E+02 18008   0.679E+01
DAV:   6    -0.282791039418E+03   -0.16358E+01   -0.15643E+01 17920   0.223E+01    0.355E+01
DAV:   7    -0.212284775815E+03    0.70506E+02   -0.68220E+01 15816   0.819E+01    0.179E+01
DAV:   8    -0.212080260777E+03    0.20452E+00   -0.21204E+01 17128   0.390E+01    0.152E+01
DAV:   9    -0.212576262719E+03   -0.49600E+00   -0.17005E+00 16664   0.144E+01    0.114E+01
DAV:  10    -0.212591661444E+03   -0.15399E-01   -0.23703E+00 16472   0.127E+01    0.367E+00
DAV:  11    -0.212776978574E+03   -0.18532E+00   -0.38343E-01 16600   0.678E+00    0.238E+00
DAV:  12    -0.212762238364E+03    0.14740E-01   -0.80453E-02 16656   0.535E+00    0.116E+00
DAV:  13    -0.212764209131E+03   -0.19708E-02   -0.17365E-02 16944   0.918E-01    0.474E-01
DAV:  14    -0.212760872463E+03    0.33367E-02   -0.10692E-02 17080   0.980E-01    0.205E-01
DAV:  15    -0.212761184850E+03   -0.31239E-03   -0.28717E-03 17312   0.317E-01    0.141E-01
DAV:  16    -0.212761185312E+03   -0.46175E-06   -0.19106E-04 14472   0.153E-01    0.820E-02
DAV:  17    -0.212761198761E+03   -0.13449E-04   -0.19310E-04 13824   0.169E-01    0.343E-02
DAV:  18    -0.212761213893E+03   -0.15132E-04   -0.12213E-05  7904   0.645E-02    0.180E-02
DAV:  19    -0.212761214055E+03   -0.16187E-06   -0.81400E-06  6624   0.459E-02
   1 F= -.21276121E+03 E0= -.21276121E+03  d E =-.135002E-30  mag=    12.0000

Cr3Cl7O, as DFT relaxed it:
Pmn21; a 6.681, b 7.411, c 9.112, α 90.0, β 90.0, γ 90.0
Cr 2a 0.500 0.979 0.916
Cr 4b 0.767 0.237 0.181
Cl 4b 0.754 0.791 0.423
Cl 4b 0.754 0.242 0.437
Cl 2a 0.000 0.552 0.677
Cl 2a 0.000 0.467 0.165
Cl 2a 0.500 0.012 0.181
O 2a 0.500 0.919 0.710
Cr has 6 Cl/O at 1.92–2.44 Å.

The relaxation of Cr3Cl7O on the coarser k-mesh, printed by the script:
step   energy/eV  volume/Å³  force/(eV/Å)  pressure/GPa  cycles
   1  -226.93422    447.512        0.0999         0.833      19
   2  -226.93299    456.506        0.1106         0.413      15
   3  -226.94433    451.177          0.01         0.147      14

VASP's OSZICAR for Cr3Cl7O, on the final 4×3×3 k-mesh:
       N       E                     dE             d eps       ncg     rms          rms(c)
DAV:   1     0.401650207275E+04    0.40165E+04   -0.90310E+04  6920   0.188E+03
DAV:   2     0.620429524523E+03   -0.33961E+04   -0.32399E+04 10064   0.108E+03
DAV:   3    -0.148384705544E+03   -0.76881E+03   -0.72076E+03 11864   0.648E+02
DAV:   4    -0.291377687116E+03   -0.14299E+03   -0.13608E+03 11976   0.350E+02
DAV:   5    -0.310776821229E+03   -0.19399E+02   -0.18218E+02 11896   0.125E+02
DAV:   6    -0.314887696337E+03   -0.41109E+01   -0.38092E+01 11800   0.341E+01    0.437E+01
DAV:   7    -0.225890356726E+03    0.88997E+02   -0.10444E+02 11048   0.111E+02    0.224E+01
DAV:   8    -0.225788685031E+03    0.10167E+00   -0.40184E+01 11376   0.565E+01    0.184E+01
DAV:   9    -0.226589316402E+03   -0.80063E+00   -0.48176E+00 11032   0.248E+01    0.149E+01
DAV:  10    -0.226615972423E+03   -0.26656E-01   -0.37349E+00 11656   0.157E+01    0.430E+00
DAV:  11    -0.226944435180E+03   -0.32846E+00   -0.61381E-01 11144   0.770E+00    0.247E+00
DAV:  12    -0.226966791740E+03   -0.22357E-01   -0.11538E-01 11752   0.651E+00    0.115E+00
DAV:  13    -0.226969314736E+03   -0.25230E-02   -0.29695E-02 11920   0.144E+00    0.502E-01
DAV:  14    -0.226967254303E+03    0.20604E-02   -0.10035E-02 11736   0.535E-01    0.248E-01
DAV:  15    -0.226967297253E+03   -0.42950E-04   -0.30056E-03 11504   0.416E-01    0.128E-01
DAV:  16    -0.226967215501E+03    0.81752E-04   -0.39603E-04 10808   0.177E-01    0.762E-02
DAV:  17    -0.226967250348E+03   -0.34847E-04   -0.14354E-04  9264   0.169E-01    0.470E-02
DAV:  18    -0.226967267882E+03   -0.17533E-04   -0.27983E-05  5992   0.660E-02    0.256E-02
DAV:  19    -0.226967273338E+03   -0.54566E-05   -0.16693E-05  5800   0.678E-02
   1 F= -.22696727E+03 E0= -.22696727E+03  d E =-.226615E-21  mag=    18.0000

The lowest states of the two searches for NaCr2Cl5O, in the potential:
group  atoms  Å³/atom  meV/atom
P-1       18    19.75       0.0
Cmc21     18    19.77       0.5
Cm        18    19.77       0.5
Cm         9    19.79       0.5
Cm         9    19.79       0.5
Cm        27    19.77       2.3
P1        18    19.81       2.7
P1        18    19.81       2.7
P1        18    19.83       2.8
P21       18    19.82       2.8
P1        18    19.86       3.1
P1        18    19.85       3.1

The lowest of them:
P-1; a 5.808, b 8.100, c 8.537, α 91.9, β 106.7, γ 110.8
Na 2i 0.392 0.652 0.733
Cr 2i 0.146 0.174 0.677
Cr 2i 0.160 0.673 0.170
Cl 2i 0.508 0.309 0.582
Cl 2i 0.184 0.967 0.212
Cl 2i 0.859 0.121 0.405
Cl 2i 0.528 0.790 0.068
Cl 2i 0.892 0.628 0.891
O 2i 0.899 0.620 0.266
Na has 6 Cl/O at 2.26–3.11 Å; Cr has 6 Cl/O at 1.85–2.45 Å.

The lowest states of the two searches for NaCrCl2O, in the potential:
group  atoms  Å³/atom  meV/atom
P-1       20    17.82       0.0
P-1       20    17.81       0.0
P-1       20    17.82       0.1
P-1       20    17.81       0.1
P1        30    17.82       3.3
Cm        30    17.83       4.6
P1        30    17.83       4.9
P1        30    17.83       4.9
P1        20    18.32       5.8
P1        20    18.32       5.8
P1        20    18.30       6.6
P1        20    18.45      11.9

The lowest of them:
P-1; a 6.523, b 6.833, c 8.243, α 93.7, β 90.1, γ 103.6
Na 2i 0.710 0.835 0.028
Na 2i 0.249 0.997 0.494
Cr 2i 0.395 0.587 0.633
Cr 2i 0.898 0.586 0.633
Cl 2i 0.520 0.078 0.237
Cl 2i 0.617 0.468 0.817
Cl 2i 0.020 0.080 0.236
Cl 2i 0.119 0.467 0.815
O 2i 0.663 0.654 0.509
O 2i 0.163 0.654 0.508
Na has 6 or 7 Cl/O at 2.29–2.96 Å; Cr has 6 Cl/O at 1.91–2.41 Å.

The lowest states of the two searches for Cr3Cl7O, in the potential:
group  atoms  Å³/atom  meV/atom
Pmn21     22    20.34       0.0
P2/m      22    20.24       6.8
P3m1      11    19.66       7.2
P3m1      11    19.66       7.2
P-3m1     22    19.63       7.9
P-3m1     22    19.63       7.9
P63mc     22    19.73       8.3
P63mc     22    19.73       8.3
Cm        44    19.77       8.9
C2/m      22    19.69       9.0
P3m1      22    19.75       9.6
P63mc     22    19.83       9.7

The lowest of them:
Pmn21; a 6.646, b 7.370, c 9.137, α 90.0, β 90.0, γ 90.0
Cr 2a 0.500 0.979 0.916
Cr 4b 0.767 0.236 0.181
Cl 4b 0.753 0.792 0.425
Cl 4b 0.753 0.243 0.436
Cl 2a 0.000 0.551 0.676
Cl 2a 0.000 0.467 0.165
Cl 2a 0.500 0.010 0.180
O 2a 0.500 0.920 0.712
Cr has 6 Cl/O at 1.92–2.43 Å.

The lowest states of the two searches for Cr2Cl4O, in the potential:
group  atoms  Å³/atom  meV/atom
P-1       14    18.44       0.0
P-1       14    18.44       0.0
C2/m      14    19.04       3.1
Cm        14    19.99       5.5
Cm        14    19.98       5.5
P1        28    19.65       5.9
P1        42    20.04       8.3
Pm        14    20.50       8.8
P1        14    19.98      11.8
Cm         7    19.99      11.8
P-1       14    18.59      15.0
Cm        14    19.82      17.4

The lowest of them:
P-1; a 6.134, b 6.234, c 7.715, α 106.7, β 112.5, γ 91.3
Cr 2i 0.754 0.409 0.905
Cr 1a 0.000 0.000 0.000
Cr 1g 0.000 0.500 0.500
Cl 2i 0.009 0.128 0.327
Cl 2i 0.681 0.516 0.209
Cl 2i 0.401 0.965 0.156
Cl 2i 0.280 0.659 0.415
O 2i 0.049 0.309 0.004
Cr has 6 Cl/O at 1.87–2.57 Å.

The lowest of them:
Cm; a 11.878, b 6.655, c 8.598, α 90.0, β 108.3, γ 90.0
Cr 2a 0.911 0.000 0.180
Cr 4b 0.714 0.758 0.506
Cr 2a 0.844 0.000 0.815
Cl 2a 0.532 0.500 0.020
Cl 4b 0.796 0.232 0.993
Cl 2a 0.754 0.000 0.319
Cl 2a 0.668 0.500 0.662
Cl 2a 0.756 0.500 0.347
Cl 4b 0.909 0.248 0.675
Cl 4b 0.512 0.761 0.345
O 2a 0.702 0.000 0.628
Cr has 6 Cl/O at 1.94–2.51 Å.

The lowest states of the two searches for NaCrCl4, in the potential:
group  atoms  Å³/atom  meV/atom
Pbcn      24    22.87       0.0
P21/c     24    22.87       0.0
P-1       12    22.32       3.2
P-1       12    22.30       3.2
P2/c      12    22.74       4.3
P2/c      12    22.74       4.3
P-1       24    22.79       5.4
P-1       24    22.81       5.4
P21/c     24    22.73       5.4
Pca21     24    22.85       5.9
P-1       24    22.84       5.9
P2/c      24    22.88       5.9

The lowest of them:
Pbcn; a 6.059, b 15.005, c 6.038, α 90.0, β 90.0, γ 90.0
Na 4c 0.500 0.183 0.750
Cr 4c 0.500 0.438 0.750
Cl 8d 0.772 0.170 0.110
Cl 8d 0.283 0.550 0.928
Na has 6 Cl at 2.73–2.84 Å; Cr has 6 Cl at 2.29–2.39 Å.

The lowest states of the two searches for Na3Cr2Cl9, in the potential:
group  atoms  Å³/atom  meV/atom
P-1       56    23.37       0.0
P-1       56    23.37       0.0
P63       28    23.37       0.5
P63       28    23.37       0.5
P-3       28    23.31       3.3
P-3       28    23.32       3.3
P1        56    23.65       4.1
P1        28    23.00       6.7
P1        56    23.70       7.2
P1        56    23.57       8.4
P3        28    23.56       8.7
P1        28    23.48       9.7

The lowest of them:
P-1; a 6.577, b 11.394, c 18.645, α 107.7, β 100.1, γ 90.0
Na 2i 0.764 0.433 0.537
Na 2i 0.730 0.065 0.466
Na 2i 0.520 0.859 0.036
Na 2i 0.984 0.657 0.965
Na 2i 0.846 0.845 0.691
Na 2i 0.403 0.406 0.811
Cr 2i 0.333 0.662 0.663
Cr 2i 0.172 0.834 0.339
Cr 2i 0.421 0.754 0.839
Cr 2i 0.082 0.749 0.163
Cl 2i 0.273 0.858 0.750
Cl 2i 0.873 0.576 0.089
Cl 2i 0.399 0.472 0.588
Cl 2i 0.337 0.691 0.089
Cl 2i 0.566 0.632 0.911
Cl 2i 0.641 0.919 0.910
Cl 2i 0.652 0.684 0.749
Cl 2i 0.494 0.850 0.411
Cl 2i 0.203 0.582 0.751
Cl 2i 0.029 0.741 0.412
Cl 2i 0.233 0.642 0.250
Cl 2i 0.297 0.919 0.250
Cl 2i 0.849 0.812 0.250
Cl 2i 0.473 0.761 0.590
Cl 2i 0.093 0.027 0.410
Cl 2i 0.174 0.816 0.912
Cl 2i 0.006 0.651 0.590
Cl 2i 0.936 0.865 0.089
Na has 6 Cl at 2.71–2.96 Å; Cr has 6 Cl at 2.28–2.41 Å.

The lowest states of the two searches for NaCr2Cl7, in the potential:
group  atoms  Å³/atom  meV/atom
P-1       20    22.55       0.0
C2        20    22.72       1.3
P21/c     40    26.06      32.3
P1        20    26.10      32.3
Pc        20    26.14      32.4
Pc        20    26.14      32.4
P-1       20    22.89      34.9
P1        20    23.46      35.8
P1        20    23.19      36.3
P1        20    22.95      37.0
P1        20    23.42      37.4
P-1       20    22.69      37.4

The lowest of them:
P-1; a 5.960, b 6.162, c 12.539, α 93.6, β 96.9, γ 98.2
Na 2i 0.235 0.268 0.474
Cr 2i 0.603 0.221 0.265
Cr 2i 0.948 0.892 0.869
Cl 2i 0.714 0.915 0.174
Cl 2i 0.255 0.000 0.287
Cl 2i 0.945 0.413 0.224
Cl 2i 0.771 0.137 0.433
Cl 2i 0.122 0.796 0.032
Cl 2i 0.498 0.472 0.649
Cl 2i 0.599 0.692 0.896
Na has 5 Cl at 2.67–2.82 Å; Cr has 6 Cl at 2.30–2.37 Å.
